# A search for the voltage window for F1-2: La2GaCu10Si5Sb6

Its self-consistent runs, the preliminary ones and those for corrections included. Energies and band edges depend on the cutoff and k-points, and different programs and functionals share no zero
| Program | Functional | Cutoff (eV) | Cell | Å³/atom | k-points | Energy (eV) | Pressure (GPa) | Largest force (eV/Å) |
| --- | --- | --- | --- | --- | --- | --- | --- | --- |
| VASP | r2scan+rvv10 (spin) | 500 | Ga1Sb1 | 28.853 | 10 | −36.64452 |  | 0.0000 |
| VASP | r2scan+rvv10 | 600 | Ga1Sb1 | 28.502 | 10 | −36.65003 | −0.022 | 0.0000 |
| VASP | r2scan+rvv10 | 600 | Ga1Sb1 | 28.502 | 20 | −36.70578 | −0.043 | 0.0000 |
| VASP | r2scan+rvv10 (spin) | 500 | La2Cu2Sb4 | 25.006 | 9 | −187.70236 |  | 0.2887 |
| VASP | r2scan+rvv10 | 600 | La2Cu2Sb4 | 24.812 | 12 | −187.57081 | −0.118 | 0.0064 |
| VASP | r2scan+rvv10 (spin) | 500 | La2Cu2Sb4 | 24.812 | 24 | −187.56647 |  | 0.0960 |
| VASP | r2scan+rvv10 | 500 | La2Cu2Sb4 | 24.812 | 24 | −187.56648 |  | 0.0835 |
| VASP | r2scan+rvv10 | 600 | La2Cu2Sb4 | 24.812 | 40 | −187.56931 | −0.197 | 0.0630 |
| VASP | r2scan+rvv10 | 600 | La2Cu2Sb4 | 24.765 | 40 | −187.60349 | 0.086 | 0.0218 |
| VASP | r2scan+rvv10 (spin) | 500 | La2Cu18Si8 | 13.396 | 5 | −327.00302 |  | 0.0903 |
| VASP | r2scan+rvv10 | 600 | La2Cu18Si8 | 13.267 | 6 | −326.72423 | 0.148 | 0.0110 |
| VASP | r2scan+rvv10 (spin) | 500 | La2Cu18Si8 | 13.267 | 12 | −326.97646 |  | 0.0751 |
| VASP | r2scan+rvv10 | 500 | La2Cu18Si8 | 13.267 | 12 | −326.97647 |  | 0.0750 |
| VASP | r2scan+rvv10 | 600 | La2Cu18Si8 | 13.267 | 18 | −326.84284 | −0.480 | 0.0817 |
| VASP | r2scan+rvv10 (spin) | 500 | Li12Sb6 | 19.940 | 6 | −212.69031 |  | 0.4125 |
| VASP | r2scan+rvv10 | 600 | Li12Sb6 | 19.323 | 6 | −212.97739 | −0.004 | 0.0316 |
| VASP | r2scan+rvv10 | 600 | Li12Sb6 | 19.323 | 12 | −212.57851 | 0.085 | 0.0191 |
| VASP | r2scan+rvv10 | 600 | Li12Sb6 | 19.323 | 20 | −212.50366 | 0.114 | 0.0398 |
| VASP | r2scan+rvv10 | 600 | Li12Sb6 | 19.412 | 20 | −212.53076 | −0.016 | 0.0060 |
| VASP | r2scan+rvv10 (spin) | 500 | Li2La2Sb4 | 26.672 | 9 | −176.43623 |  | 0.1314 |
| VASP | r2scan+rvv10 | 600 | Li2La2Sb4 | 26.466 | 10 | −176.50106 | −0.048 | 0.0071 |
| VASP | r2scan+rvv10 | 600 | Li2La2Sb4 | 26.466 | 24 | −176.43108 | 0.089 | 0.0569 |
| VASP | r2scan+rvv10 | 600 | Li2La2Sb4 | 26.466 | 40 | −176.41848 | 0.126 | 0.0248 |
